# A test for a moment under strain for F1-420: Fe5Ni4O2F14

Its self-consistent runs, the preliminary ones and those for corrections included. Energies and band edges depend on the cutoff and k-points, and different programs and functionals share no zero. A gap that is reported also takes in k-points off these meshes
| Program | Functional | Cutoff (eV) | Cell | Å³/atom | k-points | Energy (eV) | Band edges on its mesh (eV) | Pressure (GPa) | Largest force (eV/Å) |
| --- | --- | --- | --- | --- | --- | --- | --- | --- | --- |
| Our DFT code | r2scan+rvv10 (spin) | 420 | Ni8Fe10O4F28 | 11.326 | 21 | −116554.27104 |  | −0.919 | 0.3718 |
| Our DFT code | r2scan+rvv10 (spin) | 420 | Ni8Fe10O4F28 | 11.326 | 21 | −116553.66801 |  | −0.261 | 0.0466 |
| Our DFT code | r2scan+rvv10 (spin) | 420 | Ni8Fe10O4F28 | 11.326 | 21 | −116553.49090 |  | −0.474 | 1.4548 |
| Our DFT code | r2scan+rvv10 (spin) | 420 | Ni8Fe10O4F28 | 11.326 | 21 | −116553.23809 |  | −0.202 | 2.0254 |
| Our DFT code | r2scan+rvv10 (spin) | 420 | Ni8Fe10O4F28 | 11.326 | 21 | −116554.13941 | 9.3708 9.8038 | −0.806 | 0.2265 |
| Our DFT code | r2scan+rvv10 (spin) | 420 | Ni8Fe10O4F28 | 11.326 | 21 | −116553.35591 |  | −0.277 | 1.3820 |
| Our DFT code | r2scan+rvv10 (spin) | 420 | Ni8Fe10O4F28 | 11.326 | 21 | −116554.07691 |  | −0.762 | 0.2860 |
| Our DFT code | r2scan+rvv10 (spin) | 420 | Ni8Fe10O4F28 | 11.326 | 21 | −116553.58396 | 9.3604 9.8017 | −0.452 | 1.4216 |
| Our DFT code | r2scan+rvv10 (spin) | 420 | Ni8Fe10O4F28 | 11.326 | 21 | −116553.45893 |  | −0.366 | 1.4156 |
| Our DFT code | r2scan+rvv10 (spin) | 420 | Ni8Fe10O4F28 | 11.326 | 21 | −116553.92310 |  | −0.595 | 0.2281 |
| Our DFT code | r2scan+rvv10 (spin) | 420 | Ni8Fe10O4F28 | 11.326 | 21 | −116554.10760 | 9.3664 9.8084 | −0.771 | 0.2305 |
| Our DFT code | r2scan+rvv10 (spin) | 420 | Ni8Fe10O4F28 | 11.326 | 21 | −116554.12594 |  | −0.760 | 0.2092 |
| Our DFT code | r2scan+rvv10 (non-collinear) | 420 | Ni8Fe10O4F28 | 11.326 | 21 | −116549.13528 |  |  |  |
| Our DFT code | r2scan+rvv10 (spin) | 420 | Ni8Fe10O4F28 | 11.326 | 21 | −116554.26959 |  | −0.931 | 0.3938 |
| Our DFT code | r2scan+rvv10 (spin) | 420 | Ni8Fe10O4F28 | 11.326 | 21 | −116553.47572 |  | −0.383 | 1.4352 |
| Our DFT code | r2scan+rvv10 (spin) | 420 | Ni8Fe10O4F28 | 11.326 | 21 | −116554.24686 |  | −0.877 | 0.3583 |
| Our DFT code | r2scan+rvv10 (spin) | 420 | Ni8Fe10O4F28 | 11.326 | 21 | −116554.24355 |  | −0.911 | 0.3770 |
| Our DFT code | r2scan+rvv10 (spin) | 420 | Ni8Fe10O4F28 | 11.326 | 21 | −116554.34199 |  | −1.016 | 0.3938 |
| Our DFT code | r2scan+rvv10 (spin) | 420 | Ni8Fe10O4F28 | 11.326 | 21 | −116553.98208 |  | −0.642 | 0.3427 |
| Our DFT code | r2scan+rvv10 (spin) | 500 | Ni8Fe10O4F28 | 11.326 | 32 | −116554.51780 |  | −0.928 | 0.3741 |
| Our DFT code | r2scan+rvv10 (spin) | 500 | Ni8Fe10O4F28 | 11.228 | 21 | −116554.63209 |  | 0.006 | 0.0082 |
| Our DFT code | r2scan+rvv10 (spin) | 500 | Ni8Fe10O4F28 | 11.228 | 32 | −116554.63211 |  | 0.006 | 0.0085 |
